# A pull to the peak of the stress for S1: Rb3Cu2SeBr3

Its self-consistent runs, the preliminary ones and those for corrections included. Energies and band edges depend on the cutoff and k-points, and different programs and functionals share no zero. A gap that is reported also takes in k-points off these meshes
| Program | Functional | Cutoff (eV) | Cell | Å³/atom | k-points | Energy (eV) | Band edges on its mesh (eV) | Pressure (GPa) | Largest force (eV/Å) |
| --- | --- | --- | --- | --- | --- | --- | --- | --- | --- |
| Our DFT code | r2scan+rvv10 | 500 | Rb12Cu8Se4Br12 | 32.805 | 8 | −147812.71737 | 4.4159 5.4840 | −0.000 | 0.0059 |
| Our DFT code | r2scan+rvv10 | 500 | Rb12Cu8Se4Br12 | 32.805 | 15 | −147812.72137 | 4.4563 5.4834 | −0.003 | 0.0063 |
| Our DFT code | r2scan+rvv10 | 500 | Rb12Cu8Se4Br12 | 32.948 | 9 | −147812.71437 | 4.4211 5.4126 | −0.075 | 0.0017 |
| Our DFT code | r2scan+rvv10 | 500 | Rb12Cu8Se4Br12 | 32.948 | 14 | −147812.71433 | 4.3582 5.4126 | −0.075 | 0.0020 |
| Our DFT code | r2scan+rvv10 | 500 | Rb12Cu8Se4Br12 | 33.313 | 9 | −147812.70210 | 4.3279 5.3540 | −0.266 | 0.0009 |
| Our DFT code | r2scan+rvv10 | 500 | Rb12Cu8Se4Br12 | 33.239 | 9 | −147812.69815 | 4.3626 5.3495 | −0.223 | 0.0012 |
| Our DFT code | r2scan+rvv10 | 500 | Rb12Cu8Se4Br12 | 33.239 | 14 | −147812.69812 | 4.3001 5.3496 | −0.223 | 0.0014 |
| Our DFT code | r2scan+rvv10 | 500 | Rb12Cu8Se4Br12 | 32.946 | 9 | −147812.70495 | 4.3950 5.3805 | −0.102 | 0.0020 |
| Our DFT code | r2scan+rvv10 | 500 | Rb12Cu8Se4Br12 | 32.946 | 14 | −147812.70492 | 4.3332 5.3806 | −0.102 | 0.0024 |
| Our DFT code | r2scan+rvv10 | 500 | Rb12Cu8Se4Br12 | 32.913 | 9 | −147812.71541 | 4.4282 5.4267 | −0.055 | 0.0011 |
| Our DFT code | r2scan+rvv10 | 500 | Rb12Cu8Se4Br12 | 32.913 | 14 | −147812.71544 | 4.3658 5.4268 | −0.055 | 0.0011 |
| Our DFT code | r2scan+rvv10 | 500 | Rb12Cu8Se4Br12 | 33.212 | 9 | −147812.62956 | 4.2894 5.3107 | −0.195 | 0.0015 |
| Our DFT code | r2scan+rvv10 | 500 | Rb12Cu8Se4Br12 | 33.239 | 9 | −147812.62967 | 4.2865 5.3090 | −0.204 | 0.0010 |
| Our DFT code | r2scan+rvv10 | 500 | Rb12Cu8Se4Br12 | 33.249 | 9 | −147812.62970 | 4.2879 5.3111 | −0.206 | 0.0012 |
| Our DFT code | r2scan+rvv10 | 500 | Rb12Cu8Se4Br12 | 33.643 | 9 | −147812.37786 | 4.0916 5.2238 | −0.382 | 0.0005 |
| Our DFT code | r2scan+rvv10 | 500 | Rb12Cu8Se4Br12 | 33.664 | 9 | −147812.37803 | 4.0920 5.2243 | −0.388 | 0.0005 |
| Our DFT code | r2scan+rvv10 | 500 | Rb12Cu8Se4Br12 | 34.019 | 9 | −147811.99066 | 3.9283 5.1901 | −0.548 | 0.0011 |
| Our DFT code | r2scan+rvv10 | 500 | Rb12Cu8Se4Br12 | 33.947 | 9 | −147811.99244 | 3.9265 5.1715 | −0.533 | 0.0002 |
| Our DFT code | r2scan+rvv10 | 500 | Rb12Cu8Se4Br12 | 33.900 | 9 | −147811.99123 | 3.9153 5.1455 | −0.540 | 0.0002 |
| Our DFT code | r2scan+rvv10 | 500 | Rb12Cu8Se4Br12 | 33.943 | 9 | −147811.99255 | 3.9220 5.1641 | −0.539 | 0.0003 |
| Our DFT code | r2scan+rvv10 | 500 | Rb12Cu8Se4Br12 | 34.159 | 9 | −147811.49516 | 3.8549 5.0905 | −0.680 | 0.0001 |
| Our DFT code | r2scan+rvv10 | 500 | Rb12Cu8Se4Br12 | 34.210 | 9 | −147811.49552 | 3.8487 5.0899 | −0.688 | 0.0003 |
| Our DFT code | r2scan+rvv10 | 500 | Rb12Cu8Se4Br12 | 34.418 | 9 | −147810.88931 | 3.7854 5.0283 | −0.867 | 0.0001 |
| Our DFT code | r2scan+rvv10 | 500 | Rb12Cu8Se4Br12 | 34.453 | 9 | −147810.89147 | 3.7826 5.0319 | −0.862 | 0.0004 |
| Our DFT code | r2scan+rvv10 | 500 | Rb12Cu8Se4Br12 | 34.406 | 9 | −147810.89186 | 3.7915 5.0384 | −0.856 | 0.0002 |
| Our DFT code | r2scan+rvv10 | 500 | Rb12Cu8Se4Br12 | 34.249 | 9 | −147810.89253 | 3.8204 5.0581 | −0.848 | 0.0003 |
| Our DFT code | r2scan+rvv10 | 500 | Rb12Cu8Se4Br12 | 33.690 | 9 | −147810.95357 | 3.9622 5.1919 | −1.084 | 0.0005 |
| Our DFT code | r2scan+rvv10 | 500 | Rb12Cu8Se4Br12 | 31.951 | 9 | −147811.05941 | 4.3427 5.5199 | −0.625 | 0.0018 |
| Our DFT code | r2scan+rvv10 | 500 | Rb12Cu8Se4Br12 | 31.905 | 9 | −147811.08068 | 4.3472 5.5357 | −0.581 | 0.0014 |
| Our DFT code | r2scan+rvv10 | 500 | Rb12Cu8Se4Br12 | 32.012 | 9 | −147811.11015 | 4.3278 5.5506 | −0.607 | 0.0010 |
| Our DFT code | r2scan+rvv10 | 500 | Rb12Cu8Se4Br12 | 31.904 | 9 | −147811.11436 | 4.3601 5.5909 | −0.576 | 0.0011 |
| Our DFT code | r2scan+rvv10 | 500 | Rb12Cu8Se4Br12 | 31.706 | 9 | −147811.22472 | 4.4905 5.8004 | −0.687 | 0.0007 |
| Our DFT code | r2scan+rvv10 | 500 | Rb12Cu8Se4Br12 | 31.416 | 9 | −147811.21295 | 4.5351 5.8441 | −0.727 | 0.0008 |
| Our DFT code | r2scan+rvv10 | 500 | Rb12Cu8Se4Br12 | 30.700 | 9 | −147811.27820 | 4.7657 6.0796 | −0.302 | 0.0012 |
| Our DFT code | r2scan+rvv10 | 500 | Rb12Cu8Se4Br12 | 30.839 | 9 | −147811.27907 | 4.7260 6.0437 | −0.377 | 0.0014 |
| Our DFT code | r2scan+rvv10 | 500 | Rb12Cu8Se4Br12 | 34.084 | 9 | −147811.75795 | 3.8847 5.1287 | −0.614 | 0.0001 |
| Our DFT code | r2scan+rvv10 | 500 | Rb12Cu8Se4Br12 | 34.321 | 9 | −147811.20529 | 3.8151 5.0531 | −0.767 | 0.0007 |
| Our DFT code | r2scan+rvv10 | 500 | Rb12Cu8Se4Br12 | 34.366 | 9 | −147811.20564 | 3.8086 5.0515 | −0.772 | 0.0003 |
| Our DFT code | r2scan+rvv10 | 500 | Rb12Cu8Se4Br12 | 34.290 | 9 | −147811.35394 | 3.8288 5.0703 | −0.730 | 0.0013 |
| Our DFT code | r2scan+rvv10 | 500 | Rb12Cu8Se4Br12 | 34.440 | 9 | −147811.05096 | 3.7897 5.0356 | −0.819 | 0.0004 |
